# Isotope shifts of the vibrations: In2Ni3Si3, polymorph S10

The nominal charges in In2Ni3Si3 are In +3, Ni +2 and Si -4.

Settings, polymorph S10 of In2Ni3Si3
Our DFT code, 500 eV, 0 K, no spin or spin–orbit coupling; structure and forces: r²SCAN+rVV10
occupations: Gaussian smearing of 0.1 eV; no gap in r²SCAN+rVV10 on the 6×6×2 k-mesh
not calculated: anharmonicity, mixtures of isotopes

Largest harmonic isotope shift of an unmixed mode for each substitution, polymorph S10 of In2Ni3Si3
isotope  cm⁻¹   symmetry  element's share  shift (cm⁻¹)
³⁰Si     422.8  A         89%              -12.00
⁶²Ni     289.6  A         68%              -6.22
